# Local structure and the atoms' vibrations: NaB4SbF16, polymorph F1

The nominal charges in NaB4SbF16 are Na +1, B +3, Sb +3 and F -1.

Local structure and the atoms' vibrations of polymorph F1: near contacts, from the learned potential's harmonic phonons
Polymorph F1's values are those of ordering F1-1 (P1, 44 atoms) alone. It stands for 100% of the weight at 300 K, which is its own and that of any other orderings that weren't calculated and are assigned to it. It is periodic, so disorder among the sites isn't included.
| Pair | Contacts in the primitive cell | Mean length (Å) | Static variance (Å²) | Thermal σ² at 20 K (Å²) | At 300 K | Range of lengths (Å) | Range of σ² at 300 K |
| --- | --- | --- | --- | --- | --- | --- | --- |
| B–F | 32 | 1.404 | 0.0049 | 0.0026 | 0.0030 | 1.349 to 1.551 | 0.0021 to 0.0059 |
| Na–F from 2.34 Å | 14 | 2.380 | 0.0007 | 0.0083 | 0.0282 | 2.341 to 2.421 | 0.0223 to 0.0372 |
| Na–F from 2.95 Å | 2 | 2.949 | 0.0000 | 0.0198 | 0.1489 | 2.949 to 2.949 | 0.1489 to 0.1489 |
| Sb–F | 2 | 1.883 | 0.0000 | 0.0016 | 0.0018 | 1.883 to 1.883 | 0.0018 to 0.0018 |

The atoms' vibrations in F1, where β is the reduced partition function ratio for a nominal isotope one unit heavier than the element's mean mass
| Element | Kinetic energy at 300 K (meV) | Mean force constant (N/m) | 1000 ln β per mass unit at 300 K | At 600 K |
| --- | --- | --- | --- | --- |
| B | 90.23 | 622 | 168.53 | 53.11 |
| F | 51.70 | 236 | 24.99 | 7.12 |
| Na | 40.76 | 37 | 3.19 | 0.81 |
| Sb | 41.52 | 293 | 0.86 | 0.23 |

Limits and warnings
The motion is harmonic, so the peaks are symmetric. These values have no error bar of their own.
With the force constants interpolated between the supercell's own wave vectors, F1 has imaginary modes down to 0.39i THz, which are left out of any sum that meets them. At q = (−1/17, −1/17, −1/17) in the conventional cell's reciprocal axes, interpolation gives 0.39i THz, and a supercell that holds that wave vector gives 0.23 THz. So that mode is an artefact of the interpolation. False softness tends to overstate the atoms' thermal motion, and makes other values that hang on the lowest modes less sure.
In F1 51% of the rms force at 300 K isn't harmonic, so its values at that temperature and above are rough.
For Na in F1 42% of the rms force isn't harmonic at 100 K, so that element's motion is rough from there.
No separate long-range electric term is added to the phonons, so the splitting of longitudinal from transverse optical modes is missing at Γ and rough near it.
Neutrons are strongly absorbed by natural B, and that absorption is left out.

Wall time and hardware
The phonons, the pair distributions and the neutron spectra together, in the learned potential, for F1 (44 atoms in the cell): 71 s on one H100 and 20 CPU cores, both shared with up to five other calculations.
